# A search for the whole electrode reaction for F1-1: MgGa2Ge20

Its self-consistent runs, the preliminary ones and those for corrections included. Energies and band edges depend on the cutoff and k-points, and different programs and functionals share no zero
| Program | Functional | Cutoff (eV) | Cell | Å³/atom | k-points | Energy (eV) | Pressure (GPa) | Largest force (eV/Å) |
| --- | --- | --- | --- | --- | --- | --- | --- | --- |
| VASP | r2scan+rvv10 (spin) | 500 | Mg2Ge1 | 21.499 | 8 | −22.41037 |  | 0.0000 |
| VASP | r2scan+rvv10 | 600 | Mg2Ge1 | 21.226 | 8 | −22.41525 | −0.014 | 0.0000 |
| VASP | r2scan+rvv10 | 600 | Mg2Ge1 | 21.226 | 20 | −22.55773 | 0.095 | 0.0000 |
| VASP | r2scan+rvv10 (spin) | 500 | Li4Ga2 | 15.294 | 16 | −40.03833 |  | 0.0883 |
| VASP | r2scan+rvv10 | 600 | Li4Ga2 | 15.145 | 24 | −40.16641 | 0.007 | 0.0236 |
| VASP | r2scan+rvv10 | 600 | Li4Ga2 | 15.145 | 92 | −40.10971 | 0.037 | 0.0503 |
| VASP | r2scan+rvv10 (spin) | 500 | Li30Ge8 | 15.769 | 3 | −242.70577 |  | 0.0355 |
| VASP | r2scan+rvv10 | 600 | Li30Ge8 | 15.877 | 4 | −242.95756 | 0.030 | 0.0120 |
| VASP | r2scan+rvv10 | 600 | Li30Ge8 | 15.877 | 10 | −242.91018 | −0.058 | 0.0190 |
| VASP | r2scan+rvv10 (spin) | 500 | Li28Mg2Ge8 | 16.324 | 4 | −243.21836 |  | 0.0422 |
| VASP | r2scan+rvv10 | 600 | Li28Mg2Ge8 | 16.089 | 4 | −243.40053 | −0.008 | 0.0123 |
| VASP | r2scan+rvv10 | 600 | Li28Mg2Ge8 | 16.089 | 9 | −243.53432 | −0.056 | 0.0502 |
| VASP | r2scan+rvv10 (spin) | 500 | Li3Ga2 | 14.968 | 16 | −35.87840 |  | 0.1683 |
| VASP | r2scan+rvv10 | 600 | Li3Ga2 | 14.664 | 17 | −35.89602 | −0.028 | 0.0127 |
| VASP | r2scan+rvv10 | 600 | Li3Ga2 | 14.664 | 72 | −35.88966 | 0.250 | 0.1253 |
| VASP | r2scan+rvv10 (spin) | 500 | Li26Ge8 | 16.080 | 5 | −225.62360 |  | 0.1993 |
| VASP | r2scan+rvv10 | 600 | Li26Ge8 | 15.820 | 8 | −225.78927 | −0.092 | 0.0239 |
| VASP | r2scan+rvv10 | 600 | Li26Ge8 | 15.820 | 24 | −225.75641 | −0.165 | 0.0296 |
